# A search under pressure: Sr2HSN

DFT here is VASP in r²SCAN+rVV10.

S40 at 18 GPa, as DFT relaxed it:
P21/m; a 6.219, b 3.913, c 6.779, α 90.0, β 110.8, γ 90.0
Sr 2e 0.196 0.250 0.460
Sr 2e 0.767 0.250 0.982
H 2e 0.197 0.250 0.807
S 2e 0.529 0.250 0.268
N 2e 0.978 0.750 0.229
Sr has 6 S/N at 2.49–2.83 Å; H has 1 N at 1.03 Å.

VASP's OSZICAR for S40 at 18 GPa, and the stress from its OUTCAR, to which the script adds a correction for the finite basis (the Pulay stress):
       N       E                     dE             d eps       ncg     rms          rms(c)
DAV:   1    -0.132069223052E+03   -0.13207E+03   -0.23488E+00  4072   0.946E+00    0.294E+01
DAV:   2    -0.131974605732E+03    0.94617E-01   -0.20342E-01  5632   0.513E+00    0.174E+01
DAV:   3    -0.131985487821E+03   -0.10882E-01   -0.22378E-01  5688   0.240E+00    0.273E+00
DAV:   4    -0.131977600244E+03    0.78876E-02   -0.17079E-01  5696   0.261E+00    0.394E+00
DAV:   5    -0.131971027341E+03    0.65729E-02   -0.47150E-02  5704   0.151E+00    0.878E-01
DAV:   6    -0.131970490261E+03    0.53708E-03   -0.29844E-03  5416   0.434E-01    0.215E-01
DAV:   7    -0.131970413794E+03    0.76467E-04   -0.53545E-04  5784   0.110E-01    0.803E-02
DAV:   8    -0.131970409865E+03    0.39286E-05   -0.22132E-05  4800   0.230E-02    0.144E-02
DAV:   9    -0.131970409557E+03    0.30810E-06   -0.15973E-06  2944   0.998E-03
   1 F= -.13197041E+03 E0= -.13197041E+03  d E =-.381816E-15
  in kB     177.57781   178.10599   177.54252     0.00000     0.00000    -0.05444
  external pressure =      177.74 kB  Pullay stress =        0.00 kB

S53 at 18 GPa, as DFT relaxed it:
P21/c; a 6.293, b 7.827, c 6.741, α 90.0, β 111.1, γ 90.0
Sr 4e 0.222 0.888 0.480
Sr 4e 0.791 0.637 0.503
H 4e 0.810 0.379 0.682
S 4e 0.505 0.375 0.266
N 4e 0.015 0.625 0.252
Sr has 6 S/N at 2.53–2.83 Å; H has 1 N at 1.03 Å.

VASP's OSZICAR for S53 at 18 GPa, and the stress from its OUTCAR, to which the script adds a correction for the finite basis (the Pulay stress):
       N       E                     dE             d eps       ncg     rms          rms(c)
DAV:   1    -0.264294685668E+03   -0.26429E+03   -0.54864E+00  3900   0.104E+01    0.434E+01
DAV:   2    -0.264013719213E+03    0.28097E+00   -0.76483E-01  4944   0.789E+00    0.247E+01
DAV:   3    -0.264047747563E+03   -0.34028E-01   -0.62189E-01  4968   0.274E+00    0.274E+00
DAV:   4    -0.264028125242E+03    0.19622E-01   -0.45035E-01  5304   0.307E+00    0.488E+00
DAV:   5    -0.264012908133E+03    0.15217E-01   -0.12684E-01  5272   0.179E+00    0.130E+00
DAV:   6    -0.264011860705E+03    0.10474E-02   -0.85039E-03  5048   0.472E-01    0.285E-01
DAV:   7    -0.264011397544E+03    0.46316E-03   -0.16876E-03  5184   0.163E-01    0.146E-01
DAV:   8    -0.264011344840E+03    0.52704E-04   -0.21994E-04  4768   0.512E-02    0.749E-02
DAV:   9    -0.264011342084E+03    0.27562E-05   -0.27556E-05  4024   0.231E-02
   1 F= -.26401134E+03 E0= -.26401134E+03  d E =-.401205E-25
  in kB     178.71687   178.32711   178.81415     0.00000     0.00000    -0.02888
  external pressure =      178.62 kB  Pullay stress =        0.00 kB

S89 at 18 GPa, as DFT relaxed it:
Pm; a 7.392, b 7.821, c 10.724, α 90.0, β 95.0, γ 90.0
Sr 2c 0.365 0.249 0.685
Sr 1b 0.159 0.500 0.936
Sr 2c 0.342 0.235 0.159
Sr 1b 0.612 0.500 0.897
Sr 1a 0.155 0.000 0.918
Sr 1a 0.617 0.000 0.899
Sr 2c 0.888 0.264 0.181
Sr 1b 0.658 0.500 0.421
Sr 1a 0.666 0.000 0.424
Sr 1b 0.116 0.500 0.414
Sr 2c 0.819 0.252 0.659
Sr 1a 0.112 0.000 0.395
H 1b 0.252 0.500 0.226
H 2c 0.498 0.251 0.982
H 1a 0.491 0.000 0.597
H 1b 0.487 0.500 0.596
H 2c 0.991 0.244 0.486
H 1a 0.992 0.000 0.101
S 1b 0.601 0.500 0.159
S 2c 0.885 0.748 0.920
S 1a 0.627 0.000 0.164
S 1b 0.095 0.500 0.672
S 2c 0.387 0.753 0.422
S 1a 0.090 0.000 0.656
N 2c 0.386 0.246 0.919
N 1a 0.595 0.000 0.667
N 1b 0.593 0.500 0.664
N 2c 0.886 0.254 0.417
N 1a 0.108 0.000 0.160
N 1b 0.128 0.500 0.176
Sr has 6 S/N at 2.49–2.84 Å; H has 1 N at 1.03 Å.

VASP's OSZICAR for S89 at 18 GPa, and the stress from its OUTCAR, to which the script adds a correction for the finite basis (the Pulay stress):
       N       E                     dE             d eps       ncg     rms          rms(c)
DAV:   1    -0.527979906909E+03   -0.52798E+03   -0.89289E+00  3345   0.100E+01    0.547E+01
DAV:   2    -0.527835267770E+03    0.14464E+00   -0.56443E-01  4380   0.373E+00    0.328E+01
DAV:   3    -0.527851166809E+03   -0.15899E-01   -0.43547E-01  3870   0.180E+00    0.597E+00
DAV:   4    -0.527830927599E+03    0.20239E-01   -0.20571E-01  4185   0.157E+00    0.612E+00
DAV:   5    -0.527829492431E+03    0.14352E-02   -0.38867E-02  3990   0.732E-01    0.316E+00
DAV:   6    -0.527828394230E+03    0.10982E-02   -0.37161E-03  4095   0.246E-01    0.181E-01
DAV:   7    -0.527828267989E+03    0.12624E-03   -0.10919E-03  4260   0.941E-02    0.669E-02
DAV:   8    -0.527828270066E+03   -0.20771E-05   -0.47560E-05  3150   0.219E-02
   1 F= -.52782827E+03 E0= -.52782827E+03  d E =-.116567E-23
  in kB     179.07278   179.12041   179.77426     0.00000     0.00000     0.04088
  external pressure =      179.32 kB  Pullay stress =        0.00 kB

SrHN at 18 GPa, as DFT relaxed it:
P21/m; a 3.540, b 3.769, c 5.135, α 90.0, β 98.3, γ 90.0
Sr 2e 0.304 0.750 0.730
H 2e 0.981 0.750 0.093
N 2e 0.205 0.750 0.243
Sr has 6 N at 2.47–2.71 Å; H has 1 N at 1.02 Å.

VASP's OSZICAR for SrHN at 18 GPa, and the stress from its OUTCAR, to which the script adds a correction for the finite basis (the Pulay stress):
       N       E                     dE             d eps       ncg     rms          rms(c)
DAV:   1    -0.684748233738E+02   -0.68475E+02   -0.79703E-01  4624   0.728E+00    0.203E+01
DAV:   2    -0.684271836709E+02    0.47640E-01   -0.83738E-02  7224   0.328E+00    0.124E+01
DAV:   3    -0.684263391376E+02    0.84453E-03   -0.27806E-02  5288   0.111E+00    0.126E+00
DAV:   4    -0.684257978616E+02    0.54128E-03   -0.20264E-03  6352   0.394E-01    0.855E-01
DAV:   5    -0.684258317916E+02   -0.33930E-04   -0.22874E-04  5992   0.119E-01    0.638E-01
DAV:   6    -0.684258230891E+02    0.87025E-05   -0.51751E-05  6824   0.613E-02    0.776E-02
DAV:   7    -0.684258222417E+02    0.84737E-06   -0.28536E-06  4856   0.135E-02
   1 F= -.68425822E+02 E0= -.68425822E+02  d E =-.210950E-26
  in kB     177.89755   177.84374   177.82935     0.00000     0.00000    -0.34339
  external pressure =      177.86 kB  Pullay stress =        0.00 kB

SrS at 18 GPa, as DFT relaxed it:
Pm-3m; a 3.401, b 3.401, c 3.401, α 90.0, β 90.0, γ 90.0
Sr 1a 0.000 0.000 0.000
S 1b 0.500 0.500 0.500
Sr has 8 S at 2.95 Å.

VASP's OSZICAR for SrS at 18 GPa, and the stress from its OUTCAR, to which the script adds a correction for the finite basis (the Pulay stress):
       N       E                     dE             d eps       ncg     rms          rms(c)
DAV:   1    -0.313900732873E+02   -0.31390E+02   -0.52789E-01  1344   0.298E+00    0.119E+01
DAV:   2    -0.313900017845E+02    0.71503E-04   -0.66963E-03  1776   0.379E-01    0.663E+00
DAV:   3    -0.313900806731E+02   -0.78889E-04   -0.48147E-03  1488   0.255E-01    0.471E-01
DAV:   4    -0.313899883302E+02    0.92343E-04   -0.68679E-04  1392   0.999E-02    0.718E-01
DAV:   5    -0.313899825077E+02    0.58225E-05   -0.49186E-05  1664   0.295E-02    0.855E-02
DAV:   6    -0.313899834270E+02   -0.91924E-06   -0.21659E-06  1552   0.589E-03    0.608E-03
DAV:   7    -0.313899836740E+02   -0.24709E-06   -0.27109E-08  1072   0.812E-04
   1 F= -.31389984E+02 E0= -.31389984E+02  d E =-.143914E-52
  in kB     176.62634   176.62634   176.62634     0.00000     0.00000     0.00000
  external pressure =      176.63 kB  Pullay stress =        0.00 kB
